# Powder patterns and thermal motion: NaFeCuO2, polymorph S33

DFT here is VASP in r²SCAN+rVV10.

The nominal charges in NaFeCuO2 are Na +1, Fe +2, Cu +1 and O -2.

Conventional cell of polymorph S33 in DFT, without thermal expansion
| Space group | a (Å) | b | c | α (°) | β | γ |
| --- | --- | --- | --- | --- | --- | --- |
| Cm | 30.188 | 3.000 | 15.660 | 90.0 | 104.4 | 90.0 |

Its highest X-ray peaks from 2θ = 3.1° to 70°, simulated for a wavelength of 1.5406 Å and lines 0.12° wide, each given by the reflection that adds the most at its top, and how far the learned potential's own cell would shift that
| h k l | d (Å) | 2θ (°) | Peak's height (highest = 100) | Shift in 2θ (°) |
| --- | --- | --- | --- | --- |
| 0 0 1 | 15.167 | 5.82 | 100 | −0.03 |
| 2 0 0 | 14.619 | 6.04 | 46 | −0.04 |
| 2 0 −1 | 12.143 | 7.27 | 76 | −0.05 |
| 4 0 0 | 7.310 | 12.10 | 34 | −0.07 |
| 5 1 3 | 2.257 | 39.92 | 46 | −0.15 |
| 10 0 −6 | 2.203 | 40.94 | 40 | −0.27 |

Limits and warnings
Texture, absorption, anomalous scattering and diffuse scattering are left out.
No thermal factors or expansion could be calculated for S33, since too many of its interpolated phonons in the learned potential are imaginary.
The neutron pattern is the nuclei's alone, with no magnetic lines.
Fluorescence from Fe would raise the background at this wavelength (copper Kα₁).

Further known sources of error: a numerical error that none of the above covers.
